# Phonons of Th in DFT: ThMn3Re2

Calculated with VASP (r²SCAN+rVV10) and phonopy.

## The displacements

| Run | Atom | Displacement (Å) | Energy above the undisplaced cell (meV) | Restoring force over displacement (eV/Å²) | Electronic steps |
| --- | --- | --- | --- | --- | --- |
| 1 | Th 1 | 0.0000 0.0141 0.0141 | 1.13 | 5.518 | 14 |
| 2 | Th 1 | 0.0000 −0.0141 −0.0141 | 1.14 | 5.519 | 14 |

## The run that the report quotes

```
DAV:   8    -0.197882993126E+04    0.14966E-03   -0.14311E-03  4408   0.765E-02    0.989E-02
DAV:   9    -0.197882996531E+04   -0.34050E-04   -0.36138E-04  4552   0.385E-02    0.546E-02
DAV:  10    -0.197883000770E+04   -0.42395E-04   -0.15048E-04  4464   0.260E-02    0.399E-02
DAV:  11    -0.197882999913E+04    0.85742E-05   -0.32904E-05  4456   0.143E-02    0.251E-02
DAV:  12    -0.197883000074E+04   -0.16089E-05   -0.57991E-06  3816   0.493E-03    0.126E-02
DAV:  13    -0.197883000609E+04   -0.53485E-05   -0.33643E-06  2936   0.470E-03    0.265E-03
DAV:  14    -0.197883000682E+04   -0.72812E-06   -0.12999E-06  2240   0.276E-03
   1 F= -.19788300E+04 E0= -.19787439E+04  d E =-.172116E+00
```

```
  FREE ENERGIE OF THE ION-ELECTRON SYSTEM (eV)
  ---------------------------------------------------
  free  energy   TOTEN  =     -1978.83000682 eV

  energy  without entropy=    -1978.65789121  energy(sigma->0) =    -1978.74394901
 POSITION                                       TOTAL-FORCE (eV/Angst)
 -----------------------------------------------------------------------------------
      0.00000      7.51439      7.51439         0.000000      0.078057      0.078057
      0.00000      2.50951      2.50951         0.000000     -0.020385     -0.020385
      0.00000      5.01902      5.01902         0.000000     -0.021845     -0.021845
      2.50951      0.00000      2.50951        -0.009281     -0.000585     -0.011251
      2.50951      2.50951      5.01902        -0.000015      0.002251      0.002258
      2.50951      5.01902      7.52853         0.009846     -0.011843     -0.000449
      5.01902      0.00000      5.01902        -0.009846     -0.000449     -0.011843
      5.01902      2.50951      7.52853         0.009281     -0.011251     -0.000585
      5.01902      5.01902     10.03804         0.000015      0.002258      0.002251
      2.50951      2.50951      0.00000        -0.009281     -0.011251     -0.000585
      2.50951      5.01902      2.50951        -0.000015      0.002258      0.002251
      2.50951      7.52853      5.01902         0.009846     -0.000449     -0.011843
      5.01902      2.50951      2.50951         0.002127      0.000173      0.000173
      5.01902      5.01902      5.01902        -0.002139      0.000057      0.000057
      5.01902      7.52853      7.52853        -0.000030      0.001078      0.001078
      7.52853      2.50951      5.01902         0.000000     -0.001781     -0.002166
      7.52853      5.01902      7.52853         0.000000      0.001187      0.001107
      7.52853      7.52853     10.03804         0.000000      0.001062      0.001388
      5.01902      5.01902      0.00000        -0.009846     -0.011843     -0.000449
      5.01902      7.52853      2.50951         0.009281     -0.000585     -0.011251
      5.01902     10.03804      5.01902         0.000015      0.002251      0.002258
      7.52853      5.01902      2.50951         0.000000     -0.002166     -0.001781
      7.52853      7.52853      5.01902         0.000000      0.001107      0.001187
      7.52853     10.03804      7.52853         0.000000      0.001388      0.001062
     10.03804      5.01902      5.01902         0.002139      0.000057      0.000057
     10.03804      7.52853      7.52853         0.000030      0.001078      0.001078
     10.03804     10.03804     10.03804        -0.002127      0.000173      0.000173
 -----------------------------------------------------------------------------------
    total drift:                                0.000000     -0.000022     -0.000022
```

## Frequencies at the wave vectors that the supercell holds, in THz

(0.000, 0.000, −0.333): 1.35 1.35 2.74

(−0.333, −0.333, 0.000): 2.02 2.02 2.99

(0.333, −0.333, −0.333): 2.07 3.07 3.09
